# Charges and bonding: Tl4Bi3Sb13, polymorph F3

Calculated with VASP (r²SCAN+rVV10 and r²SCAN).

Tl4Bi3Sb13 is treated as an alloy, with no charges.

Charges and bonding of Tl4Bi3Sb13 in polymorph F3
Orderings: F3-1 (P-1), 40 atoms, standing for 53% of the weight at 300 K; F3-354 (P1), 40 atoms, standing for 46% of the weight at 300 K
Each share includes any other orderings that were assigned to it
Method: Bader basins of the density in r²SCAN with rVV10, by critic2
Means are weighted over the orderings

Bader charges (e) and basin volumes (Å³), as each element's mean (± is the change with lighter settings, and at least 0.01)
Tl: +0.18 ± 0.01, volume 29.6, sites from +0.13 to +0.27
Bi: +0.07 ± 0.01, volume 33.0, sites from +0.04 to +0.14
Sb: -0.07 ± 0.01, volume 31.6, sites from -0.27 to +0.06

Hirshfeld charges (e), as each element's mean
Tl +0.05, Bi +0.02, Sb -0.02

Least density on the line between neighbours (e/Å³), as a mean, with their mean distance and the ELF there
Bi–Bi: 0.26 at 3.15 Å, ELF 0.49
Sb–Sb: 0.28 at 3.09 Å, ELF 0.57
Bi–Sb: 0.23 at 3.21 Å, ELF 0.45
Tl–Tl: 0.13 at 3.34 Å, ELF 0.16
Tl–Sb: 0.14 at 3.43 Å, ELF 0.23
Tl–Bi: 0.13 at 3.47 Å, ELF 0.22

Range of the smooth density's electrostatic energy at the nuclei, among each element's sites (eV; not core levels: no exchange, correlation or one-centre terms)
F3-1 (P-1): Tl 0.06, Bi 0.09, Sb 0.27
F3-354 (P1): Tl 0.32, Bi 0.15, Sb 0.46

Wall time and hardware
Rough PBE steps, only to start the orbitals (for the charges), in VASP at 600 eV, 40 atoms of F3-1 (P-1), 26 k-points, 344 bands: 4776 s on 16 CPU cores (AMD EPYC)
r²SCAN+rVV10, self-consistent (for the charges), in VASP at 600 eV, 40 atoms of F3-1 (P-1), 26 k-points, 344 bands: 5357 s on 16 CPU cores (AMD EPYC)
r²SCAN+rVV10, ELF of converged orbitals (for the charges), in VASP at 600 eV, 40 atoms of F3-1 (P-1), 26 k-points, 344 bands: 75 s on 16 CPU cores (AMD EPYC)
Rough PBE steps, only to start the orbitals (for the charges' error bars), in VASP at 500 eV, 40 atoms of F3-1 (P-1), 10 k-points, 342 bands: 3689 s on 16 CPU cores (Intel(R) Xeon(R) Processor)
r²SCAN, self-consistent (for the charges' error bars), in VASP at 500 eV, 40 atoms of F3-1 (P-1), 10 k-points, 342 bands: 2590 s on 16 CPU cores (Intel(R) Xeon(R) Processor)
Rough PBE steps, only to start the orbitals (for the charges), in VASP at 600 eV, 40 atoms of F3-354 (P1), 26 k-points, 344 bands: 11892 s on 16 CPU cores (Intel(R) Xeon(R) Processor)
r²SCAN+rVV10, self-consistent (for the charges), in VASP at 600 eV, 40 atoms of F3-354 (P1), 26 k-points, 344 bands: 11738 s on 16 CPU cores (Intel(R) Xeon(R) Processor)
r²SCAN+rVV10, ELF of converged orbitals (for the charges), in VASP at 600 eV, 40 atoms of F3-354 (P1), 26 k-points, 344 bands: 109 s on 16 CPU cores (Intel(R) Xeon(R) Processor)
Rough PBE steps, only to start the orbitals (for the charges' error bars), in VASP at 500 eV, 40 atoms of F3-354 (P1), 10 k-points, 342 bands: 2170 s on 16 CPU cores (Intel(R) Xeon(R) Processor)
r²SCAN, self-consistent (for the charges' error bars), in VASP at 500 eV, 40 atoms of F3-354 (P1), 10 k-points, 342 bands: 1599 s on 16 CPU cores (Intel(R) Xeon(R) Processor)
Bader basins in critic2, 40 atoms of F3-1 (P-1), grid 160×160×180: 17.9 s with 16 CPU threads (AMD EPYC)
Hirshfeld charges in critic2, 40 atoms of F3-1 (P-1), grid 160×160×180: 34.5 s with 16 CPU threads (AMD EPYC)
Bader basins in critic2, 40 atoms of F3-354 (P1), grid 160×160×180: 16.8 s with 16 CPU threads (Intel(R) Xeon(R) Processor)
Hirshfeld charges in critic2, 40 atoms of F3-354 (P1), grid 160×160×180: 34.8 s with 16 CPU threads (Intel(R) Xeon(R) Processor)
